# Phonons of S18 in DFT: TiBe2Se3O10

Calculated with VASP (r²SCAN+rVV10) and phonopy.

## The displacements

| Run | Atom | Displacement (Å) | Energy above the undisplaced cell (meV) | Restoring force over displacement (eV/Å²) | Electronic steps |
| --- | --- | --- | --- | --- | --- |
| 1 | Be 1 | 0.0158 0.0123 −0.0000 | 3.56 | 17.556 | 11 |
| 2 | Be 1 | 0.0019 −0.0166 0.0110 | 2.62 | 13.431 | 11 |
| 3 | Be 1 | 0.0022 −0.0166 −0.0109 | 2.99 | 15.306 | 11 |
| 4 | Be 6 | 0.0158 0.0123 −0.0000 | 2.92 | 14.446 | 11 |
| 5 | Be 6 | 0.0019 −0.0166 0.0110 | 2.87 | 14.464 | 11 |
| 6 | Be 6 | 0.0022 −0.0166 −0.0109 | 2.99 | 15.530 | 11 |
| 7 | O 11 | 0.0158 0.0123 −0.0000 | 4.51 | 22.461 | 11 |
| 8 | O 11 | 0.0019 −0.0166 0.0110 | 2.45 | 13.113 | 11 |
| 9 | O 11 | 0.0022 −0.0166 −0.0109 | 2.87 | 15.031 | 11 |
| 10 | O 16 | 0.0158 0.0123 −0.0000 | 3.98 | 20.486 | 11 |
| 11 | O 16 | 0.0019 −0.0166 0.0110 | 5.20 | 26.817 | 11 |
| 12 | O 16 | 0.0022 −0.0166 −0.0109 | 5.72 | 28.181 | 11 |
| 13 | O 21 | 0.0158 0.0123 −0.0000 | 3.89 | 19.967 | 11 |
| 14 | O 21 | 0.0019 −0.0166 0.0110 | 1.28 | 6.235 | 11 |
| 15 | O 21 | 0.0022 −0.0166 −0.0109 | 3.57 | 16.989 | 11 |
| 16 | O 26 | 0.0158 0.0123 −0.0000 | 0.85 | 4.306 | 11 |
| 17 | O 26 | 0.0019 −0.0166 0.0110 | 4.95 | 25.126 | 11 |
| 18 | O 26 | 0.0022 −0.0166 −0.0109 | 4.60 | 23.201 | 11 |
| 19 | O 31 | 0.0158 0.0123 −0.0000 | 3.53 | 18.486 | 11 |
| 20 | O 31 | 0.0019 −0.0166 0.0110 | 3.09 | 14.511 | 11 |
| 21 | O 31 | 0.0022 −0.0166 −0.0109 | 2.77 | 12.949 | 11 |
| 22 | O 36 | 0.0158 0.0123 −0.0000 | 4.65 | 23.672 | 11 |
| 23 | O 36 | 0.0019 −0.0166 0.0110 | 2.27 | 10.773 | 11 |
| 24 | O 36 | 0.0022 −0.0166 −0.0109 | 1.88 | 9.487 | 11 |
| 25 | O 41 | 0.0158 0.0123 −0.0000 | 3.58 | 18.342 | 11 |
| 26 | O 41 | 0.0019 −0.0166 0.0110 | 3.86 | 18.275 | 11 |
| 27 | O 41 | 0.0022 −0.0166 −0.0109 | 3.85 | 18.381 | 11 |
| 28 | O 46 | 0.0158 0.0123 −0.0000 | 1.09 | 5.347 | 11 |
| 29 | O 46 | 0.0019 −0.0166 0.0110 | 4.19 | 21.025 | 11 |
| 30 | O 46 | 0.0022 −0.0166 −0.0109 | 2.93 | 16.087 | 11 |
| 31 | O 51 | 0.0158 0.0123 −0.0000 | 1.86 | 9.316 | 11 |
| 32 | O 51 | 0.0019 −0.0166 0.0110 | 1.64 | 7.190 | 11 |
| 33 | O 51 | 0.0022 −0.0166 −0.0109 | 3.44 | 16.740 | 11 |
| 34 | O 56 | 0.0158 0.0123 −0.0000 | 1.50 | 7.113 | 11 |
| 35 | O 56 | 0.0019 −0.0166 0.0110 | 4.40 | 21.377 | 11 |
| 36 | O 56 | 0.0022 −0.0166 −0.0109 | 2.11 | 9.775 | 11 |
| 37 | Ti 61 | 0.0158 0.0123 −0.0000 | 4.46 | 21.574 | 11 |
| 38 | Ti 61 | 0.0019 −0.0166 0.0110 | 4.74 | 25.396 | 11 |
| 39 | Ti 61 | 0.0022 −0.0166 −0.0109 | 6.14 | 31.591 | 11 |
| 40 | Se 66 | 0.0158 0.0123 −0.0000 | 6.27 | 31.283 | 11 |
| 41 | Se 66 | 0.0019 −0.0166 0.0110 | 7.07 | 35.495 | 11 |
| 42 | Se 66 | 0.0022 −0.0166 −0.0109 | 7.10 | 36.268 | 11 |
| 43 | Se 71 | 0.0158 0.0123 −0.0000 | 6.58 | 32.768 | 11 |
| 44 | Se 71 | 0.0019 −0.0166 0.0110 | 6.77 | 33.894 | 11 |
| 45 | Se 71 | 0.0022 −0.0166 −0.0109 | 6.36 | 31.194 | 11 |
| 46 | Se 76 | 0.0158 0.0123 −0.0000 | 7.88 | 38.796 | 11 |
| 47 | Se 76 | 0.0019 −0.0166 0.0110 | 7.41 | 36.720 | 11 |
| 48 | Se 76 | 0.0022 −0.0166 −0.0109 | 7.25 | 35.825 | 11 |
| 49 | Be 1 | −0.0158 −0.0123 0.0000 | 3.30 | 16.753 | 11 |
| 50 | Be 1 | −0.0019 0.0166 −0.0110 | 2.76 | 13.428 | 11 |
| 51 | Be 1 | −0.0022 0.0166 0.0109 | 3.07 | 15.009 | 11 |
| 52 | Be 6 | −0.0158 −0.0123 0.0000 | 2.65 | 13.384 | 11 |
| 53 | Be 6 | −0.0019 0.0166 −0.0110 | 2.91 | 14.364 | 11 |
| 54 | Be 6 | −0.0022 0.0166 0.0109 | 3.04 | 14.609 | 11 |
| 55 | O 11 | −0.0158 −0.0123 0.0000 | 4.60 | 23.088 | 11 |
| 56 | O 11 | −0.0019 0.0166 −0.0110 | 2.81 | 13.140 | 11 |
| 57 | O 11 | −0.0022 0.0166 0.0109 | 3.14 | 14.987 | 11 |
| 58 | O 16 | −0.0158 −0.0123 0.0000 | 4.49 | 21.899 | 11 |
| 59 | O 16 | −0.0019 0.0166 −0.0110 | 5.19 | 25.175 | 11 |
| 60 | O 16 | −0.0022 0.0166 0.0109 | 5.39 | 27.341 | 11 |
| 61 | O 21 | −0.0158 −0.0123 0.0000 | 4.18 | 20.405 | 11 |
| 62 | O 21 | −0.0019 0.0166 −0.0110 | 1.22 | 6.317 | 11 |
| 63 | O 21 | −0.0022 0.0166 0.0109 | 3.05 | 16.125 | 11 |
| 64 | O 26 | −0.0158 −0.0123 0.0000 | 0.89 | 4.391 | 11 |
| 65 | O 26 | −0.0019 0.0166 −0.0110 | 4.73 | 23.297 | 11 |
| 66 | O 26 | −0.0022 0.0166 0.0109 | 4.85 | 24.025 | 11 |
| 67 | O 31 | −0.0158 −0.0123 0.0000 | 3.99 | 19.168 | 11 |
| 68 | O 31 | −0.0019 0.0166 −0.0110 | 2.60 | 13.946 | 11 |
| 69 | O 31 | −0.0022 0.0166 0.0109 | 2.39 | 12.860 | 11 |
| 70 | O 36 | −0.0158 −0.0123 0.0000 | 5.18 | 25.543 | 11 |
| 71 | O 36 | −0.0019 0.0166 −0.0110 | 2.04 | 10.744 | 11 |
| 72 | O 36 | −0.0022 0.0166 0.0109 | 1.90 | 9.433 | 11 |
| 73 | O 41 | −0.0158 −0.0123 0.0000 | 3.99 | 19.538 | 11 |
| 74 | O 41 | −0.0019 0.0166 −0.0110 | 3.49 | 18.494 | 11 |
| 75 | O 41 | −0.0022 0.0166 0.0109 | 3.57 | 18.751 | 11 |
| 76 | O 46 | −0.0158 −0.0123 0.0000 | 1.02 | 5.188 | 11 |
| 77 | O 46 | −0.0019 0.0166 −0.0110 | 4.14 | 20.654 | 11 |
| 78 | O 46 | −0.0022 0.0166 0.0109 | 3.29 | 15.012 | 11 |
| 79 | O 51 | −0.0158 −0.0123 0.0000 | 1.92 | 9.573 | 11 |
| 80 | O 51 | −0.0019 0.0166 −0.0110 | 1.24 | 7.203 | 11 |
| 81 | O 51 | −0.0022 0.0166 0.0109 | 3.10 | 16.028 | 11 |
| 82 | O 56 | −0.0158 −0.0123 0.0000 | 1.33 | 7.011 | 11 |
| 83 | O 56 | −0.0019 0.0166 −0.0110 | 4.31 | 22.136 | 11 |
| 84 | O 56 | −0.0022 0.0166 0.0109 | 1.84 | 9.926 | 11 |
| 85 | Ti 61 | −0.0158 −0.0123 0.0000 | 3.93 | 20.387 | 11 |
| 86 | Ti 61 | −0.0019 0.0166 −0.0110 | 5.40 | 25.336 | 11 |
| 87 | Ti 61 | −0.0022 0.0166 0.0109 | 6.58 | 32.035 | 11 |
| 88 | Se 66 | −0.0158 −0.0123 0.0000 | 5.98 | 29.963 | 11 |
| 89 | Se 66 | −0.0019 0.0166 −0.0110 | 7.59 | 37.831 | 11 |
| 90 | Se 66 | −0.0022 0.0166 0.0109 | 7.71 | 37.782 | 11 |
| 91 | Se 71 | −0.0158 −0.0123 0.0000 | 6.03 | 30.346 | 11 |
| 92 | Se 71 | −0.0019 0.0166 −0.0110 | 6.81 | 34.049 | 11 |
| 93 | Se 71 | −0.0022 0.0166 0.0109 | 6.41 | 32.689 | 11 |
| 94 | Se 76 | −0.0158 −0.0123 0.0000 | 7.50 | 38.122 | 11 |
| 95 | Se 76 | −0.0019 0.0166 −0.0110 | 7.70 | 38.802 | 11 |
| 96 | Se 76 | −0.0022 0.0166 0.0109 | 7.41 | 37.506 | 11 |

## The run that the report quotes

```
DAV:   5    -0.763464489316E+03    0.21728E-02   -0.12143E-02  1128   0.957E-01    0.202E-01
DAV:   6    -0.763465148116E+03   -0.65880E-03   -0.84794E-03  1160   0.350E-01    0.127E-01
DAV:   7    -0.763464817295E+03    0.33082E-03   -0.11777E-03  1112   0.243E-01    0.325E-02
DAV:   8    -0.763464872570E+03   -0.55274E-04   -0.57581E-04  1120   0.882E-02    0.337E-02
DAV:   9    -0.763464861477E+03    0.11093E-04   -0.33675E-05   928   0.426E-02    0.185E-02
DAV:  10    -0.763464857113E+03    0.43634E-05   -0.30509E-05   888   0.235E-02    0.327E-03
DAV:  11    -0.763464857252E+03   -0.13845E-06   -0.53062E-06   568   0.130E-02
   1 F= -.76346486E+03 E0= -.76346486E+03  d E =-.113300E-11
```

```
  FREE ENERGIE OF THE ION-ELECTRON SYSTEM (eV)
  ---------------------------------------------------
  free  energy   TOTEN  =      -763.46485725 eV

  energy  without entropy=     -763.46485725  energy(sigma->0) =     -763.46485725
 POSITION                                       TOTAL-FORCE (eV/Angst)
 -----------------------------------------------------------------------------------
      8.92306     -9.11598      1.92825        -0.012259      0.056990     -0.000356
      5.08386     -6.03938     -4.25069         0.004505     -0.003269     -0.000830
      1.08671     -2.84735      1.94555        -0.008990      0.001698     -0.005148
      6.37997     -2.85504      1.93251        -0.001973     -0.003040      0.003497
      3.62981     -9.10829      1.94128        -0.003069     -0.004069      0.003365
      2.22943    -13.53528      0.35847        -0.001864      0.002356     -0.003763
      7.52269    -13.54297      0.34543         0.047360      0.035069      0.014418
      2.43649     -1.02109      0.35396        -0.011948     -0.001327     -0.003366
      7.72974     -1.02877      0.34092        -0.000330     -0.003125      0.002344
      4.97959     -7.28203      0.34970         0.000250     -0.004796     -0.002580
      3.39329      0.29751      0.43174         0.007367     -0.007897      0.000845
      8.68654      0.28983      0.41870         0.005230     -0.012123     -0.001305
      5.93639     -5.96343      0.42747         0.004925     -0.010393     -0.000012
      3.18624    -12.21668      0.43625         0.004369     -0.011418      0.000903
      8.47949    -12.22437      0.42321         0.123072      0.064736      0.178753
      8.78741     -1.06230     -4.53834         0.014860      0.492753      0.017597
      6.03726     -7.31555     -4.52956         0.006908      0.003727      0.010969
      2.04012     -4.12353      1.66668         0.011102     -0.000068      0.009863
      7.33337     -4.13121      1.65364         0.009056      0.001176      0.008432
      4.58322    -10.38447      1.66241         0.009406      0.002033      0.010556
      3.66441     -5.92603     -4.96810        -0.002241      0.005704      0.009206
      7.71067      3.51156      1.20633         0.004209     -0.004805      0.006550
      4.96052     -2.74169      1.21510         0.003150      0.006867      0.006154
      2.21037     -8.99495      1.22387         0.001807      0.007051      0.006502
      7.50362     -9.00264      1.21084         0.022320      0.004421      0.021224
      8.35732     -2.24733     -0.50895        -0.001196      0.003337     -0.007525
      5.60716     -8.50059     -0.50018         0.002161      0.003529      0.000016
      2.85701    -14.75384     -0.49141        -0.001615     -0.004456      0.001756
      6.90327     -5.31625      5.68302        -0.000519     -0.013974     -0.006909
      3.06406     -2.23965     -0.49592         0.005025     -0.004670     -0.003049
      4.47116     -8.94503     -3.16557         0.003223      0.015235     -0.000436
      8.51742      0.49256      3.00886         0.003462      0.014674     -0.002211
      5.76727     -5.76069      3.01763         0.001512      0.009614     -0.001071
      3.01712    -12.01395      3.02641         0.001438      0.009604     -0.001256
      7.22131     -2.69178     -3.17434        -0.115399      0.100573      0.120018
      7.56874      0.36882     -2.59481         0.017192     -0.005018     -0.017827
      4.81859     -5.88443     -2.58604         0.007288      0.004565     -0.004573
      2.06843    -12.13769     -2.57727         0.002796     -0.000062     -0.001053
      6.11470     -2.70009      3.59716         0.005847      0.004121     -0.010365
      3.36454     -8.95335      3.60594         0.014831      0.009189     -0.011753
      1.78606    -14.03182      1.83883        -0.003031      0.002246     -0.006159
      5.99026     -4.70965     -4.36191        -0.009675      0.009964      0.026976
      1.99312     -1.51762      1.83433         0.006241      0.008715      0.002857
      7.28637     -1.52531      1.82129        -0.000469      0.010104     -0.007298
      4.53622     -7.77856      1.83006         0.001274      0.011958     -0.004009
      4.93670    -11.37976     -1.90280         0.001682     -0.004866     -0.011221
      8.98296     -1.94217      4.27163         0.001638      0.001457     -0.017717
      6.23281     -8.19542      4.28041         0.008547     -0.012798     -0.012850
      2.39360     -5.11882     -1.89853         0.004847     -0.011234     -0.011968
      7.68685     -5.12651     -1.91157        -0.007142      0.004837     -0.012699
      2.46974     -9.52216     -1.43004        -0.010884      0.012580      0.003731
      7.76299     -9.52984     -1.44308        -0.009509      0.013549      0.001151
      3.76585     -6.33782      4.75316        -0.015998      0.007304      0.008252
      7.97005      2.98435     -1.44759         0.002865      0.002441     -0.016677
      5.21989     -3.26890     -1.43882        -0.000706      0.007507     -0.009475
      6.37034     -0.50164     -0.39774        -0.008771      0.005203     -0.001922
      3.62019     -6.75490     -0.38897        -0.010934      0.005593     -0.000784
      8.91344     -6.76259     -0.40201        -0.007820      0.005029      0.005790
      6.16329    -13.01584     -0.39323        -0.019839      0.004380     -0.004326
      1.07709     -0.49396     -0.38470        -0.002272      0.004851     -0.011114
      3.52180    -10.46165     -2.61898        -0.003552     -0.020286     -0.006840
      7.56806     -1.02406      3.55545         0.003467     -0.027254      0.015205
      4.81791     -7.27731      3.56422        -0.001074     -0.019250      0.001952
      0.97870     -4.20071     -2.61472        -0.002010      0.002744      0.017174
      6.27195     -4.20840     -2.62776        -0.014697     -0.053790     -0.004909
      1.36381     -9.71863     -0.05398         0.010680     -0.013604     -0.002355
      6.65706     -9.72632     -0.06702        -0.001728     -0.025787     -0.020230
      3.90691    -15.97958     -0.05824         0.025651     -0.002785     -0.025634
      6.86412      2.78788     -0.07153         0.000807      0.006734      0.010350
      4.11396     -3.46538     -0.06275        -0.001850     -0.007168      0.001541
      3.34276     -6.58282     -2.01607        -0.002232      0.004013      0.010649
      8.63601     -6.59050     -2.02911        -0.001023     -0.001907     -0.005071
      4.63887     -3.39848      4.16713        -0.003503     -0.000260      0.009016
      1.88872     -9.65173      4.17591        -0.013996     -0.005847      0.027038
      6.09291     -0.32956     -2.02484        -0.027130      0.005068      0.015718
      8.43023     -2.68894     -4.45051        -0.038903     -0.695508     -0.321908
      4.43528      0.48646      1.73483        -0.008735     -0.001442      0.002160
      1.68513     -5.76680      1.74361        -0.009204      0.001238      0.004063
      6.97838     -5.77448      1.73057        -0.008182      0.002082      0.003177
      4.22823    -12.02774      1.73934        -0.006095     -0.000322      0.000790
 -----------------------------------------------------------------------------------
    total drift:                                0.004600      0.005586      0.006603
```

## Frequencies at the wave vectors that the supercell holds, in THz

(−0.400, −0.200, −0.200): 1.61 2.20 2.43 2.65 2.85 3.24 3.67 3.99 4.47 4.68 5.18 5.36 5.84 5.95 6.75 7.23 7.90 8.08 8.40 9.01 9.32 10.27 10.74 11.15 11.73 11.98 13.09 14.03 14.43 14.84 15.61 16.70 18.01 18.55 19.76 19.97 20.42 21.02 21.48 22.00 23.37 24.04 24.78 25.74 26.71 27.27 28.08 28.52

(−0.200, 0.400, 0.400): 1.70 2.02 2.28 2.65 2.99 3.31 3.82 4.05 4.40 4.71 4.81 5.26 5.96 6.24 6.43 7.02 7.71 7.97 8.78 9.40 9.73 10.03 10.38 11.12 11.73 12.77 13.14 13.83 14.14 15.00 15.73 16.46 17.95 18.51 19.42 20.19 20.60 20.91 21.57 22.26 23.17 23.89 25.07 25.38 26.76 27.35 28.33 28.68

Further known sources of error: the phonons' missing dipole–dipole term.
